# The filling of voids for S1: Mg3TeI10

Its self-consistent runs, the preliminary ones and those for corrections included. Energies and band edges depend on the cutoff and k-points, and different programs and functionals share no zero
| Program | Functional | Cutoff (eV) | Cell | Å³/atom | k-points | Energy (eV) | Pressure (GPa) | Largest force (eV/Å) |
| --- | --- | --- | --- | --- | --- | --- | --- | --- |
| VASP | r2scan+rvv10 (spin) | 500 | Mg6Te2I20 | 37.152 | 6 | −584.62328 |  | 0.0372 |
| VASP | r2scan+rvv10 | 600 | Mg6Te2I20 | 37.108 | 4 | −584.65532 | 0.011 | 0.0241 |
| VASP | r2scan+rvv10 (spin) | 500 | Mg6Te2I20H2 | 35.979 | 4 | −589.94712 |  | 0.2470 |
| VASP | r2scan+rvv10 (spin) | 600 | Mg6Te2I20H2 | 36.031 | 4 | −590.02711 | −0.002 | 0.0173 |
| VASP | r2scan+rvv10 (spin) | 500 | Mg6Te2I20H2 | 36.011 | 4 | −590.00592 |  | 0.2456 |
| VASP | r2scan+rvv10 (spin) | 600 | Mg6Te2I20H2 | 36.059 | 4 | −590.09049 | 0.002 | 0.0028 |
| VASP | r2scan+rvv10 (spin) | 500 | Mg6Te2I20H2 | 36.059 | 4 | −590.06009 |  | 0.0060 |
| VASP | r2scan+rvv10 (spin) | 600 | Mg6Te2I20H2 | 36.054 | 7 | −590.09177 | 0.002 | 0.0018 |
| VASP | r2scan+rvv10 | 500 | Mg6Te2I20H2 | 36.054 | 7 | −589.90279 |  | 0.2956 |
| VASP | r2scan+rvv10 (spin) | 500 | Mg6Te2I20H2 | 36.054 | 7 | −590.06137 |  | 0.0075 |
| VASP | r2scan+rvv10 (spin) | 500 | Mg6Te2I20H2 | 36.054 | 7 | −590.09356 |  | 0.1097 |
| VASP | r2scan+rvv10 (spin) | 600 | Mg6Te2I20H2 | 36.048 | 13 | −590.09213 | 0.001 | 0.0026 |
| VASP | r2scan+rvv10 (spin) | 600 | Mg6Te2I20H2 | 36.062 | 7 | −590.14279 | −0.000 | 0.0038 |
| VASP | r2scan+rvv10 (spin) | 600 | Mg6Te2I20H2 | 36.054 | 13 | −590.14301 | −0.001 | 0.0030 |
| VASP | r2scan+rvv10 (spin) | 500 | H2 | 11.780 | 30 | −6.81535 |  | 0.0908 |
| VASP | r2scan+rvv10 | 600 | H2 | 12.342 | 18 | −6.82594 | −0.005 | 0.0026 |
| VASP | r2scan+rvv10 | 600 | H2 | 92.853 | 18 | −6.81724 | 0.263 | 0.1970 |
| VASP | r2scan+rvv10 | 600 | H2 | 10.101 | 6 | −6.82785 | 0.044 | 0.0342 |
| VASP | r2scan+rvv10 | 600 | H2 | 13.269 | 22 | −6.82562 | −0.003 | 0.0006 |
| VASP | r2scan+rvv10 | 600 | H2 | 12.916 | 18 | −6.82574 | 0.001 | 0.0010 |
| VASP | r2scan+rvv10 | 600 | H2 | 12.916 | 75 | −6.82574 | −0.207 | 0.0010 |
| VASP | r2scan+rvv10 (spin) | 500 | Mg1I2 | 36.276 | 12 | −56.35275 |  | 0.0445 |
| VASP | r2scan+rvv10 | 600 | Mg1I2 | 34.425 | 7 | −56.37013 | −0.008 | 0.0004 |
| VASP | r2scan+rvv10 | 600 | Mg1I2 | 34.425 | 31 | −56.37313 | −0.014 | 0.0041 |
| VASP | r2scan+rvv10 (spin) | 500 | Mg2Te2I12 | 41.966 | 4 | −359.17199 |  | 0.0380 |
| VASP | r2scan+rvv10 | 600 | Mg2Te2I12 | 39.559 | 4 | −359.27643 | −0.004 | 0.0014 |
| VASP | r2scan+rvv10 | 600 | Mg2Te2I12 | 39.559 | 13 | −359.29646 | −0.024 | 0.0198 |
| VASP | r2scan+rvv10 (spin) | 600 | Mg6Te2I20H2 | 36.054 | 13 | −590.14301 | −0.006 | 0.0016 |
